# Optical properties: Li4Fe2SnBr14, polymorph S20

The nominal charges in Li4Fe2SnBr14 are Li +1, Fe +3, Sn +4 and Br -1.

Optical properties of Li4Fe2SnBr14 in polymorph S20
Structure: S20 (P-1), 42 atoms
Spins: collinear, with opposed sublattices, the lowest order found in this cell; U − J: Fe 2.2 eV, as calculated in VASP for this composition, chosen within the range tried to match HSE06's moment
Method: independent electrons in r²SCAN+rVV10+U, shifted by 0.70 eV to HSE06's gap
Left out: excitons, local fields (not in the ±; a field response has them), transitions that need a phonon, spin–orbit coupling in the spectrum, bands over 25 eV up, transitions within an open shell
Not converged: absorption just above the edge, and so its onset and a film's efficiency


VASP, diagonal of the static dielectric tensor before the shift (principal values and birefringence use the whole tensor)
     E(ev)        X           Y           Z
    0.000000    4.729801    4.470104    4.593877

VASP, HSE06's levels at the band edges (eV; both spins have the same)
 spin component 1
 k-point     3 :       0.0000    0.5000    0.0000
  band No.  band energies     occupation
    155      -0.5098      1.00000
    156      -0.4053      1.00000
    157       2.1539      0.00000
    158       2.1941      0.00000
 spin component 1
 k-point     1 :       0.0000    0.0000    0.0000
  band No.  band energies     occupation
    155      -0.5040      1.00000
    156      -0.4678      1.00000
    157       2.1522      0.00000
    158       2.1951      0.00000

Direct transitions in r²SCAN+rVV10+U, with oscillator strengths f along x, y, z
lowest: 1.863 eV at (0, 0.5, 0), (Br p 92%) → (Fe d 93%), f = 0.0011, 0.0004, 0.0005
lowest with f ≥ 0.05: 1.942 eV at Γ, (Br p 98%) → (Fe d 93%), f = 0.0554, 0.0189, 0.0019

First and highest prominent peaks of the mean ε₂ below 13 eV
3.38 eV: 3.10, Br p → Fe d 61% and Br p → Br p 25%
6.64 eV: 2.74, Br p → Br p 38% and Br p → Sn s 13%
10.42 eV: 5.97, Br p → Br d 34% and Br p → Br p 24%

Highest prominent peak of the loss function below 25 eV
23.4 eV: 2.38
the last 2 eV aren't reliable (no local fields, and the bands are running out)

Colour of daylight after 10 µm (CIELAB)
after the shift: L* 99, a* -27, b* 100
with no shift: L* 4, a* 31, b* 7

Values (± is the change between k-meshes, and at least the last digit; the spectrum's two meshes share their count along a₃)
Gap in r²SCAN+rVV10+U (eV): 1.86
Gap in HSE06 (eV): 2.56 ± 0.12
Least direct gap after the shift (eV): 2.56 ± 0.12
Gap in HSE06 with r²SCAN+U's spin–orbit change (eV): 2.50 ± 0.12
Mean electronic permittivity after the shift: 4.20 ± 0.06
Most that the missing bands could add to it, by the sum rule: 0.15
Mean permittivity with no shift: 4.60
Mean index at 589 nm: 2.209 ± 0.035
Birefringence at 589 nm without local fields: 0.106 ± 0.011
Energy at which absorption first reaches 1 per µm (eV): 2.57 ± 0.12
Absorption 0.5 eV above the least direct gap (1/µm): 12.6 ± 0.7
Ideal solar efficiency of a 500 nm film (%): 11.0 ± 2.3
Solar limit of a perfect absorber with the same gap (%): 11.5 ± 2.3



Wall time and hardware
r²SCAN+rVV10+U, self-consistent (for the spectrum), in VASP at 600 eV, 42 atoms of S20 (P-1), 12 k-points, 195 bands: 1685 s on 60 CPU cores (AMD EPYC)
r²SCAN+rVV10+U, dielectric function at the held density (for the spectrum), in VASP at 600 eV, 42 atoms of S20 (P-1), 4 k-points, 480 bands: 589 s on 60 CPU cores (AMD EPYC)
r²SCAN+rVV10+U, dielectric function at the held density (for the spectrum), in VASP at 600 eV, 42 atoms of S20 (P-1), 12 k-points, 480 bands: 1656 s on 60 CPU cores (AMD EPYC)
r²SCAN+rVV10+U, dipoles at single k-points at the held density (for the spectrum), in VASP at 600 eV, 42 atoms of S20 (P-1), 2 k-points, 240 bands: 432 s on 60 CPU cores (AMD EPYC)
r²SCAN+U, self-consistent (for HSE06's gap), in VASP at 500 eV, 42 atoms of S20 (P-1), 2 k-points, 195 bands: 161 s on 60 CPU cores (Intel(R) Xeon(R) Processor)
r²SCAN+U, continued with the band edges' points (for HSE06's gap), in VASP at 500 eV, 42 atoms of S20 (P-1), 3 k-points, 195 bands: 104 s on 60 CPU cores (Intel(R) Xeon(R) Processor)
HSE06, self-consistent from converged r²SCAN+U orbitals (for HSE06's gap), in VASP at 500 eV, 42 atoms of S20 (P-1), 3 k-points, 180 bands: 300 s on 60 CPU cores (Intel(R) Xeon(R) Processor)
r²SCAN+U, self-consistent (for the error bar of HSE06's gap), in VASP at 500 eV, 42 atoms of S20 (P-1), 1 k-point, 195 bands: 134 s on 60 CPU cores (Intel(R) Xeon(R) Processor)
r²SCAN+U, continued with the band edges' points (for the error bar of HSE06's gap), in VASP at 500 eV, 42 atoms of S20 (P-1), 2 k-points, 195 bands: 141 s on 60 CPU cores (Intel(R) Xeon(R) Processor)
HSE06, self-consistent from converged r²SCAN+U orbitals (for the error bar of HSE06's gap), in VASP at 500 eV, 42 atoms of S20 (P-1), 2 k-points, 180 bands: 185 s on 60 CPU cores (Intel(R) Xeon(R) Processor)
r²SCAN+U, self-consistent (for the spin–orbit change), in VASP at 500 eV, 42 atoms of S20 (P-1), 2 k-points, 195 bands: 271 s on 60 CPU cores (AMD EPYC)
r²SCAN+U, continued with the band edges' points (for the spin–orbit change), in VASP at 500 eV, 42 atoms of S20 (P-1), 3 k-points, 195 bands: 170 s on 60 CPU cores (AMD EPYC)
Rough PBE+U steps, only to start the orbitals of spinors (for the spin–orbit change), in VASP at 500 eV, 42 atoms of S20 (P-1), 2 k-points, 390 bands: 225 s on 60 CPU cores (AMD EPYC)
r²SCAN+U with spin–orbit coupling, self-consistent (for the spin–orbit change), in VASP at 500 eV, 42 atoms of S20 (P-1), 2 k-points, 390 bands: 2580 s on 60 CPU cores (AMD EPYC)
r²SCAN+U with spin–orbit coupling, continued with the band edges' points (for the spin–orbit change), in VASP at 500 eV, 42 atoms of S20 (P-1), 3 k-points, 390 bands: 692 s on 60 CPU cores (AMD EPYC)

Further known sources of error: the limited number of empty bands.
